# The study of self-trapping for F1-1: Na3Hg2HN6O19

Its other runs
| Program | Run | Functional | Cutoff or basis | Atoms | k-mesh | Energy (eV) | Levels round the gap (eV) |
| --- | --- | --- | --- | --- | --- | --- | --- |
| VASP | supercell | pbesol | 420 eV | 124 | one point | −725.83590 | −0.016 −0.007 2.590 2.600 |
| VASP | supercell | r2scan+rvv10 | 420 eV | 124 | one point | −1182.88181 | −0.536 −0.535 2.486 2.504 |
| VASP | neutral supercell distorted for a carrier | pbesol | 420 eV | 124 | one point | −724.94762 | 0.047 0.071 0.996 2.583 |
| VASP | neutral supercell distorted for a carrier | pbesol | 420 eV | 124 | one point | −724.45459 | 0.035 0.108 0.690 2.454 |
| VASP | neutral supercell distorted for a carrier | pbesol | 420 eV | 124 | one point | −724.85236 | 0.088 0.137 0.930 2.582 |
| VASP | neutral supercell distorted for a carrier | pbesol | 420 eV | 124 | one point | −724.33704 | 0.097 0.107 0.856 2.506 |
| VASP | neutral supercell distorted for a carrier | pbesol | 420 eV | 124 | one point | −724.92173 | 0.053 0.076 0.977 2.578 |
| VASP | neutral supercell distorted for a carrier | r2scan+rvv10 | 420 eV | 124 | one point | −1181.92570 | −0.482 −0.452 0.741 2.474 |
| VASP | neutral supercell distorted for a carrier | r2scan+rvv10 | 420 eV | 124 | one point | −1181.31224 | −0.468 −0.432 0.335 2.358 |
| VASP | supercell | pbesol | 420 eV | 124 | one point | −725.83285 | −0.015 −0.007 2.589 2.602 |
| VASP | supercell | pbesol | 420 eV | 124 | one point | −725.83336 | −0.017 −0.003 2.590 2.601 |
| VASP | neutral supercell distorted for a carrier | pbesol | 420 eV | 124 | one point | −725.29500 | 0.041 0.052 1.805 1.859 |
| VASP | neutral supercell distorted for a carrier | pbesol | 420 eV | 124 | one point | −725.34545 | 0.046 0.072 1.783 2.019 |
| VASP | neutral supercell distorted for a carrier | r2scan+rvv10 | 420 eV | 124 | one point | −1182.34539 | −0.497 −0.465 1.588 1.850 |
